# Excerpts of the DFT runs: Mn2Cu2Sn2O9

Calculated with VASP (r²SCAN+rVV10).

The nominal charges in Mn2Cu2Sn2O9 are Mn +4, Cu +1, Sn +4 and O -2.

VASP, the last line of OSZICAR for every state that had DFT:
polymorph F1, state F1-1, 30 atoms: 1 F= -.35701132E+03 E0= -.35701107E+03  d E =-.488010E-03  mag=    12.0006
    E0 / atoms = -357.01107 / 30 = -11.90037 eV
polymorph F1, state F1-9, 60 atoms: 1 F= -.71357239E+03 E0= -.71357232E+03  d E =-.152346E-03  mag=    23.9968
    E0 / atoms = -713.57232 / 60 = -11.89287 eV
polymorph F1, state S789, 30 atoms: 1 F= -.35621796E+03 E0= -.35621796E+03  d E =-.853029E-11  mag=    12.0004
    E0 / atoms = -356.21796 / 30 = -11.87393 eV
polymorph F1, state F1-SQS, 60 atoms: 1 F= -.70782531E+03 E0= -.70782531E+03  d E =-.107164E-23  mag=    30.0016
    E0 / atoms = -707.82531 / 60 = -11.79709 eV
The same for the competing phases that are in no reaction up to 1200 K:
Mn3O4, 14 atoms: 1 F= -.17184275E+03 E0= -.17184275E+03  d E =-.185846E-23  mag=    26.0002
    E0 / atoms = -171.84275 / 14 = -12.27448 eV
Cu2O, 6 atoms: 1 F= -.56658488E+02 E0= -.56658488E+02  d E =-.780138E-29
    E0 / atoms = -56.65849 / 6 = -9.44308 eV

VASP's OSZICAR for state F1-1:
       N       E                     dE             d eps       ncg     rms          rms(c)
DAV:   1     0.778998753079E+04    0.77900E+04   -0.91542E+04 28822   0.936E+03
DAV:   2     0.299321571380E+04   -0.47968E+04   -0.41063E+04 23492   0.231E+03
DAV:   3     0.515707368139E+03   -0.24775E+04   -0.23292E+04 24988   0.935E+02
DAV:   4    -0.235435414945E+03   -0.75114E+03   -0.69085E+03 29756   0.614E+02
DAV:   5    -0.429766323047E+03   -0.19433E+03   -0.18180E+03 30340   0.468E+02
DAV:   6    -0.485847683767E+03   -0.56081E+02   -0.53017E+02 31272   0.267E+02    0.747E+01
DAV:   7    -0.362308898775E+03    0.12354E+03   -0.24984E+02 27544   0.243E+02    0.818E+01
DAV:   8    -0.361483316163E+03    0.82558E+00   -0.16049E+02 26712   0.208E+02    0.722E+01
DAV:   9    -0.361713271422E+03   -0.22996E+00   -0.61387E+01 31280   0.871E+01    0.497E+01
DAV:  10    -0.356142225869E+03    0.55710E+01   -0.19441E+01 31064   0.835E+01    0.249E+01
DAV:  11    -0.355703246522E+03    0.43898E+00   -0.84862E+00 31168   0.335E+01    0.225E+01
DAV:  12    -0.355631788329E+03    0.71458E-01   -0.73829E+00 30648   0.330E+01    0.191E+01
DAV:  13    -0.356442122802E+03   -0.81033E+00   -0.80204E+00 30968   0.267E+01    0.135E+01
DAV:  14    -0.357062416234E+03   -0.62029E+00   -0.32719E+00 30816   0.192E+01    0.105E+01
DAV:  15    -0.356957090931E+03    0.10533E+00   -0.11783E+00 30872   0.180E+01    0.617E+00
DAV:  16    -0.356989084122E+03   -0.31993E-01   -0.10004E+00 30456   0.114E+01    0.603E+00
DAV:  17    -0.357063531931E+03   -0.74448E-01   -0.34478E-01 29758   0.999E+00    0.494E+00
DAV:  18    -0.357131053688E+03   -0.67522E-01   -0.32860E-01 31280   0.556E+00    0.511E+00
DAV:  19    -0.356990928354E+03    0.14013E+00   -0.18943E-01 30582   0.937E+00    0.245E+00
DAV:  20    -0.356965222301E+03    0.25706E-01   -0.21432E-01 31280   0.361E+00    0.210E+00
DAV:  21    -0.357004932407E+03   -0.39710E-01   -0.72266E-02 29958   0.506E+00    0.151E+00
DAV:  22    -0.357000450447E+03    0.44820E-02   -0.59217E-02 31064   0.187E+00    0.102E+00
DAV:  23    -0.357005288118E+03   -0.48377E-02   -0.32230E-02 29040   0.193E+00    0.868E-01
DAV:  24    -0.357009747664E+03   -0.44595E-02   -0.12472E-02 28896   0.138E+00    0.662E-01
DAV:  25    -0.357010873517E+03   -0.11259E-02   -0.45078E-03 31110   0.103E+00    0.298E-01
DAV:  26    -0.357011265805E+03   -0.39229E-03   -0.46460E-03 30664   0.666E-01    0.207E-01
DAV:  27    -0.357011308285E+03   -0.42480E-04   -0.11646E-03 31236   0.395E-01    0.142E-01
DAV:  28    -0.357011326450E+03   -0.18165E-04   -0.33688E-04 28832   0.185E-01    0.947E-02
DAV:  29    -0.357011302216E+03    0.24235E-04   -0.23196E-04 18814   0.163E-01    0.581E-02
DAV:  30    -0.357011313615E+03   -0.11399E-04   -0.55132E-05 16920   0.209E-01    0.354E-02
DAV:  31    -0.357011316072E+03   -0.24574E-05   -0.44366E-05 15636   0.722E-02
   1 F= -.35701132E+03 E0= -.35701107E+03  d E =-.488010E-03  mag=    12.0006

VASP's OUTCAR for state F1-1, positions and forces, with the atoms in the order O O O O O O O O O O O O O O O O O O Mn Mn Mn Mn Cu Cu Cu Cu Sn Sn Sn Sn:
 POSITION                                       TOTAL-FORCE (eV/Angst)
 -----------------------------------------------------------------------------------
      0.96082     -1.20872      4.49285         0.004725      0.003670      0.015987
     -0.24752      3.11108      2.65138        -0.015897     -0.000491     -0.019388
     -0.51916     -2.01814      6.83056        -0.019794      0.014545     -0.003255
      1.28307      5.69512      2.73652        -0.004725     -0.003670     -0.015987
      0.94559      4.09738      4.93134         0.006382      0.005394      0.005040
     -1.61852      4.19228      4.65274        -0.006098      0.004570      0.006152
      2.53890      2.96839      2.49945        -0.000519     -0.002094     -0.007816
      1.29830      0.38902      2.29803        -0.006382     -0.005394     -0.005040
      2.49141      1.37533      4.57799         0.015897      0.000491      0.019388
      4.72366      1.02792      0.24652         0.003936     -0.000912      0.000003
      2.76305      6.50455      0.39881         0.019794     -0.014545      0.003255
      3.86242      0.29413      2.57663         0.006098     -0.004570     -0.006152
     -2.47977      3.45849      6.98285        -0.003936      0.000912     -0.000003
      1.28149      0.29067      7.11656         0.009929      0.000481     -0.013075
     -1.40789      5.60199      2.29394        -0.000820     -0.006037     -0.003457
     -0.29501      1.51801      4.72992         0.000519      0.002094      0.007816
      3.65178     -1.11559      4.93543         0.000820      0.006037      0.003457
      0.96240      4.19574      0.11281        -0.009929     -0.000481      0.013075
      2.45534     -0.51136      3.60318         0.004625     -0.010442      0.000617
      1.12195      2.24320      3.61469         0.000000     -0.000000     -0.000000
     -0.21144      4.99776      3.62620        -0.004625      0.010442     -0.000617
     -1.68859      2.25459      3.61549         0.000000     -0.000000     -0.000000
     -0.29199      2.81899      0.68556         0.000530     -0.019810      0.001398
      2.82322      0.91383      1.04811         0.004663      0.000175      0.011749
     -0.57933      3.57258      6.18126        -0.004663     -0.000175     -0.011749
      2.53588      1.66742      6.54381        -0.000530      0.019810     -0.001398
     -0.24124     -0.25673      5.81610        -0.000905      0.005184      0.004049
      2.48513      4.74313      1.41327         0.000905     -0.005184     -0.004049
     -0.27222     -0.58896      1.45315         0.007277      0.004356     -0.003945
      2.51612      5.07537      5.77622        -0.007277     -0.004356      0.003945
 -----------------------------------------------------------------------------------
    total drift:                               -0.000000     -0.000000      0.000000
